# Tests for magnetic moments: Np4P3Cl7

The nominal charges in Np4P3Cl7 are Np +4, P -3 and Cl -1.

Our DFT code, spin-polarised r²SCAN+U with U in eV of Np 3.13, polymorph S1, seeded moments: free atoms (some lines and columns)
Crystal: 28 atoms, lattice volume = 723.400 Å³
Starting moments: Σ|m| = 24 μB on 8 of 28 sites
Starting moments: Σ|m| = 24 μB on 8 of 28 sites; this step starts from the density that it was given
SCF iter   1: F=-124980.697611 eV  dr2=1.21e4  M=8.682 μB ∫|m|=10.243 μB
SCF iter   2: F=-133755.983340 eV  dr2=2.99e3  M=2.000 μB ∫|m|=3.326 μB
SCF iter  18: F=-136350.124860 eV  dr2=2.83e-3  M=15.841 μB ∫|m|=33.127 μB
SCF iter   2: F=-136350.420006 eV  dr2=5.77e-6  M=15.463 μB ∫|m|=33.254 μB
SCF converged after 32 iterations
Magnetization: 15.4627 μB (131.7314 up, 116.2686 down)
Absolute magnetization: 33.2461 μB (∫|ρ↑−ρ↓|, with the PAW one-centre terms)
E sigma→0 (E₀):  -136350.418759 eV
SCF converged after 34 iterations (32 of them on 164 bands)
Magnetization: 15.4625 μB (131.7313 up, 116.2687 down)
Absolute magnetization: 33.2460 μB (∫|ρ↑−ρ↓|, with the PAW one-centre terms)
E sigma→0 (E₀):  -136350.418753 eV

Our DFT code, spin-polarised r²SCAN+U with U in eV of Np 3.13, polymorph S1, seeded moments: nominal charges (some lines and columns)
Crystal: 28 atoms, lattice volume = 723.400 Å³
Starting moments: Σ|m| = 22.8 μB on 8 of 28 sites
Starting moments: Σ|m| = 22.8 μB on 8 of 28 sites; this step starts from the density that it was given
SCF iter   1: dr2=1.21e4  M=7.712 μB ∫|m|=9.280 μB
SCF iter   2: dr2=3.00e3  M=1.422 μB ∫|m|=2.779 μB
SCF iter  15: F=-136350.298473 eV  dr2=3.33e-3  M=31.001 μB ∫|m|=33.232 μB
SCF iter   3: F=-136350.429421 eV  dr2=1.82e-6  M=31.465 μB ∫|m|=33.291 μB
SCF converged after 26 iterations
Magnetization: 31.4648 μB (139.7324 up, 108.2676 down)
Absolute magnetization: 33.2836 μB (∫|ρ↑−ρ↓|, with the PAW one-centre terms)
E sigma→0 (E₀):  -136350.428209 eV
SCF converged after 29 iterations (26 of them on 164 bands)
Magnetization: 31.4651 μB (139.7325 up, 108.2675 down)
Absolute magnetization: 33.2837 μB (∫|ρ↑−ρ↓|, with the PAW one-centre terms)
E sigma→0 (E₀):  -136350.428234 eV

Our DFT code, spin-polarised r²SCAN+U with U in eV of Np 3.13, polymorph S1, seeded moments: last state (some lines and columns)
Crystal: 28 atoms, lattice volume = 723.400 Å³
Starting moments: Σ|m| = 31.26 μB on 8 of 28 sites
Starting moments: Σ|m| = 31.26 μB on 8 of 28 sites; this step starts from the density that it was given
SCF iter   1: dr2=1.16e4  M=14.663 μB ∫|m|=15.657 μB
SCF iter   2: dr2=2.90e3  M=2.040 μB ∫|m|=4.054 μB
SCF iter  13: F=-136349.754692 eV  dr2=1.08e0  M=31.487 μB ∫|m|=33.347 μB
SCF iter   2: F=-136350.429307 eV  dr2=1.15e-5  M=31.467 μB ∫|m|=33.290 μB
SCF converged after 22 iterations
Magnetization: 31.4668 μB (139.7334 up, 108.2666 down)
Absolute magnetization: 33.2830 μB (∫|ρ↑−ρ↓|, with the PAW one-centre terms)
E sigma→0 (E₀):  -136350.428157 eV
SCF converged after 24 iterations (22 of them on 168 bands)
Magnetization: 31.4667 μB (139.7333 up, 108.2667 down)
Absolute magnetization: 33.2828 μB (∫|ρ↑−ρ↓|, with the PAW one-centre terms)
E sigma→0 (E₀):  -136350.428159 eV

Our DFT code, spin-polarised r²SCAN+U with U in eV of Np 0.69 (matched to HSE06), polymorph S2, seeded moments: free atoms (some lines and columns)
Crystal: 42 atoms, lattice volume = 1356.500 Å³
Starting moments: Σ|m| = 36 μB on 12 of 42 sites
Starting moments: Σ|m| = 36 μB on 12 of 42 sites; this step starts from the density that it was given
SCF iter   1: F=-176398.082650 eV  dr2=2.92e4  M=23.116 μB ∫|m|=24.541 μB
SCF iter   2: F=-190560.782304 eV  dr2=1.45e4  M=48.093 μB ∫|m|=51.170 μB
SCF iter  23: F=-204432.265655 eV  dr2=9.33e1  M=28.202 μB ∫|m|=37.003 μB
SCF iter   4: F=-204527.740592 eV  dr2=1.28e-5  M=35.083 μB ∫|m|=46.255 μB
SCF converged after 41 iterations
Magnetization: 35.0832 μB (203.5416 up, 168.4584 down)
Absolute magnetization: 46.9568 μB (∫|ρ↑−ρ↓|, with the PAW one-centre terms)
E sigma→0 (E₀):  -204527.728749 eV
SCF converged after 45 iterations (41 of them on 246 bands)
Magnetization: 35.0827 μB (203.5414 up, 168.4586 down)
Absolute magnetization: 46.9565 μB (∫|ρ↑−ρ↓|, with the PAW one-centre terms)
E sigma→0 (E₀):  -204527.728752 eV

Our DFT code, spin-polarised r²SCAN+U with U in eV of Np 0.69 (matched to HSE06), polymorph S2, seeded moments: nominal charges (some lines and columns)
Crystal: 42 atoms, lattice volume = 1356.500 Å³
Starting moments: Σ|m| = 34.2 μB on 12 of 42 sites
Starting moments: Σ|m| = 34.2 μB on 12 of 42 sites; this step starts from the density that it was given
SCF iter   1: dr2=2.94e4  M=20.272 μB ∫|m|=21.736 μB
SCF iter   2: dr2=1.40e4  M=44.931 μB ∫|m|=48.090 μB
SCF iter  25: F=-202759.508862 eV  dr2=1.87e3  M=31.662 μB ∫|m|=37.160 μB
SCF iter   5: F=-204527.526420 eV  dr2=2.85e-7  M=34.699 μB ∫|m|=46.428 μB
SCF converged after 43 iterations
Magnetization: 34.6992 μB (203.3496 up, 168.6504 down)
Absolute magnetization: 47.1585 μB (∫|ρ↑−ρ↓|, with the PAW one-centre terms)
E sigma→0 (E₀):  -204527.511884 eV
SCF converged after 48 iterations (43 of them on 246 bands)
Magnetization: 34.6993 μB (203.3497 up, 168.6503 down)
Absolute magnetization: 47.1583 μB (∫|ρ↑−ρ↓|, with the PAW one-centre terms)
E sigma→0 (E₀):  -204527.511883 eV

Our DFT code, spin-polarised r²SCAN+U with U in eV of Np 0.69 (matched to HSE06), polymorph S2, seeded moments: last state (some lines and columns)
Crystal: 42 atoms, lattice volume = 1356.500 Å³
Starting moments: Σ|m| = 46.8 μB on 12 of 42 sites
Starting moments: Σ|m| = 46.8 μB on 12 of 42 sites; this step starts from the density that it was given
SCF iter   1: dr2=2.95e4  M=29.363 μB ∫|m|=31.146 μB
SCF iter   2: dr2=1.32e4  M=57.664 μB ∫|m|=61.465 μB
SCF iter  28: F=-204382.012920 eV  dr2=1.48e2  M=16.936 μB ∫|m|=38.206 μB
SCF iter   4: F=-204525.609740 eV  dr2=9.89e-6  M=21.035 μB ∫|m|=42.110 μB
SCF converged after 50 iterations
Magnetization: 21.0339 μB (196.5170 up, 175.4830 down)
Absolute magnetization: 43.7438 μB (∫|ρ↑−ρ↓|, with the PAW one-centre terms)
E sigma→0 (E₀):  -204525.594569 eV
SCF converged after 54 iterations (50 of them on 252 bands)
Magnetization: 21.0350 μB (196.5175 up, 175.4825 down)
Absolute magnetization: 43.7441 μB (∫|ρ↑−ρ↓|, with the PAW one-centre terms)
E sigma→0 (E₀):  -204525.594575 eV

Our DFT code, spin-polarised r²SCAN+U with U in eV of Np 0.73 (matched to HSE06), polymorph S21, seeded moments: free atoms (some lines and columns)
Crystal: 42 atoms, lattice volume = 1070.885 Å³
Starting moments: Σ|m| = 36 μB on 12 of 42 sites
Starting moments: Σ|m| = 36 μB on 12 of 42 sites; this step starts from the density that it was given
SCF iter   1: F=-166856.380603 eV  dr2=3.87e4  M=27.545 μB ∫|m|=29.007 μB
SCF iter   2: F=-199310.892908 eV  dr2=5.81e3  M=2.099 μB ∫|m|=5.829 μB
SCF iter  19: F=-203082.248911 eV  dr2=1.50e3  M=24.691 μB ∫|m|=36.526 μB
SCF iter   3: F=-204530.702213 eV  dr2=5.21e-6  M=15.883 μB ∫|m|=49.477 μB
SCF converged after 34 iterations
Magnetization: 15.8844 μB (193.9422 up, 178.0578 down)
Absolute magnetization: 49.4671 μB (∫|ρ↑−ρ↓|, with the PAW one-centre terms)
E sigma→0 (E₀):  -204530.699183 eV
SCF converged after 37 iterations (34 of them on 246 bands)
Magnetization: 15.8831 μB (193.9416 up, 178.0584 down)
Absolute magnetization: 49.4668 μB (∫|ρ↑−ρ↓|, with the PAW one-centre terms)
E sigma→0 (E₀):  -204530.699171 eV

Our DFT code, spin-polarised r²SCAN+U with U in eV of Np 0.73 (matched to HSE06), polymorph S21, seeded moments: nominal charges (some lines and columns)
Crystal: 42 atoms, lattice volume = 1070.885 Å³
Starting moments: Σ|m| = 34.2 μB on 12 of 42 sites
Starting moments: Σ|m| = 34.2 μB on 12 of 42 sites; this step starts from the density that it was given
SCF iter   1: dr2=3.87e4  M=25.673 μB ∫|m|=27.279 μB
SCF iter   2: dr2=5.77e3  M=3.460 μB ∫|m|=6.661 μB
SCF iter  30: F=-204529.618477 eV  dr2=1.05e-5  M=21.797 μB ∫|m|=47.815 μB
SCF iter   3: F=-204529.643825 eV  dr2=1.31e-5  M=21.795 μB ∫|m|=47.801 μB
SCF converged after 55 iterations
Magnetization: 21.7944 μB (196.8972 up, 175.1028 down)
Absolute magnetization: 48.0682 μB (∫|ρ↑−ρ↓|, with the PAW one-centre terms)
E sigma→0 (E₀):  -204529.639685 eV
SCF converged after 58 iterations (55 of them on 246 bands)
Magnetization: 21.7946 μB (196.8973 up, 175.1027 down)
Absolute magnetization: 48.0684 μB (∫|ρ↑−ρ↓|, with the PAW one-centre terms)
E sigma→0 (E₀):  -204529.639681 eV

Our DFT code, spin-polarised r²SCAN+U with U in eV of Np 0.73 (matched to HSE06), polymorph S21, seeded moments: last state (some lines and columns)
Crystal: 42 atoms, lattice volume = 1070.885 Å³
Starting moments: Σ|m| = 47.12 μB on 12 of 42 sites
Starting moments: Σ|m| = 47.12 μB on 12 of 42 sites; this step starts from the density that it was given
SCF iter   1: dr2=3.80e4  M=32.798 μB ∫|m|=34.518 μB
SCF iter   2: dr2=5.58e3  M=4.302 μB ∫|m|=8.429 μB
SCF iter  27: F=-204530.202509 eV  dr2=5.49e-1  M=47.601 μB ∫|m|=49.627 μB
SCF iter   2: F=-204530.680195 eV  dr2=2.05e-6  M=47.858 μB ∫|m|=49.741 μB
SCF converged after 50 iterations
Magnetization: 47.8577 μB (209.9289 up, 162.0711 down)
Absolute magnetization: 49.7328 μB (∫|ρ↑−ρ↓|, with the PAW one-centre terms)
E sigma→0 (E₀):  -204530.676757 eV
SCF converged after 52 iterations (50 of them on 252 bands)
Magnetization: 47.8580 μB (209.9290 up, 162.0710 down)
Absolute magnetization: 49.7331 μB (∫|ρ↑−ρ↓|, with the PAW one-centre terms)
E sigma→0 (E₀):  -204530.676776 eV

Our DFT code, spin-polarised r²SCAN+U with U in eV of Np 3.03, polymorph S5, seeded moments: free atoms (some lines and columns)
Crystal: 28 atoms, lattice volume = 695.171 Å³
Starting moments: Σ|m| = 24 μB on 8 of 28 sites
Starting moments: Σ|m| = 24 μB on 8 of 28 sites; this step starts from the density that it was given
SCF iter   1: F=-131902.299564 eV  dr2=4.83e3  M=24.800 μB ∫|m|=25.769 μB
SCF iter   2: F=-134887.199087 eV  dr2=1.72e3  M=10.816 μB ∫|m|=12.514 μB
SCF iter  17: F=-132145.563553 eV  dr2=4.63e3  M=2.468 μB ∫|m|=9.754 μB
SCF iter   2: F=-136351.696010 eV  dr2=6.34e-6  M=8.000 μB ∫|m|=33.323 μB
SCF converged after 31 iterations
Magnetization: 8.0000 μB (128.0000 up, 120.0000 down)
Absolute magnetization: 33.3146 μB (∫|ρ↑−ρ↓|, with the PAW one-centre terms)
E sigma→0 (E₀):  -136351.696012 eV
SCF converged after 33 iterations (31 of them on 164 bands)
E sigma→0 (E₀):  -136351.696010 eV

Our DFT code, spin-polarised r²SCAN+U with U in eV of Np 3.03, polymorph S5, seeded moments: nominal charges (some lines and columns)
Crystal: 28 atoms, lattice volume = 695.171 Å³
Starting moments: Σ|m| = 22.8 μB on 8 of 28 sites
Starting moments: Σ|m| = 22.8 μB on 8 of 28 sites; this step starts from the density that it was given
SCF iter   1: dr2=4.98e3  M=20.604 μB ∫|m|=21.838 μB
SCF iter   2: dr2=1.86e3  M=9.863 μB ∫|m|=10.839 μB
SCF iter  16: F=-136351.109142 eV  dr2=1.45e-2  M=32.000 μB ∫|m|=33.640 μB
SCF iter   2: F=-136351.683922 eV  dr2=6.66e-6  M=32.000 μB ∫|m|=33.540 μB
SCF converged after 28 iterations
Magnetization: 32.0000 μB (140.0000 up, 108.0000 down)
Absolute magnetization: 33.5327 μB (∫|ρ↑−ρ↓|, with the PAW one-centre terms)
E sigma→0 (E₀):  -136351.683919 eV
SCF converged after 30 iterations (28 of them on 164 bands)
Absolute magnetization: 33.5323 μB (∫|ρ↑−ρ↓|, with the PAW one-centre terms)
E sigma→0 (E₀):  -136351.683922 eV

Our DFT code, spin-polarised r²SCAN+U with U in eV of Np 3.03, polymorph S5, seeded moments: last state (some lines and columns)
Crystal: 28 atoms, lattice volume = 695.171 Å³
Starting moments: Σ|m| = 31.43 μB on 8 of 28 sites
Starting moments: Σ|m| = 31.43 μB on 8 of 28 sites; this step starts from the density that it was given
SCF iter   1: dr2=4.23e3  M=30.405 μB ∫|m|=31.670 μB
SCF iter   2: dr2=8.49e2  M=22.667 μB ∫|m|=24.616 μB
SCF iter  11: F=-136351.522478 eV  dr2=3.28e-1  M=32.000 μB ∫|m|=33.519 μB
SCF iter   2: F=-136351.708064 eV  dr2=3.19e-6  M=32.000 μB ∫|m|=33.538 μB
SCF converged after 18 iterations
Magnetization: 32.0000 μB (140.0000 up, 108.0000 down)
Absolute magnetization: 33.5301 μB (∫|ρ↑−ρ↓|, with the PAW one-centre terms)
E sigma→0 (E₀):  -136351.708061 eV
SCF converged after 20 iterations (18 of them on 168 bands)
Absolute magnetization: 33.5303 μB (∫|ρ↑−ρ↓|, with the PAW one-centre terms)
E sigma→0 (E₀):  -136351.708064 eV

Our DFT code, spin-polarised r²SCAN+U with U in eV of Np 3.06, polymorph S9, seeded moments: nominal charges (some lines and columns)
Crystal: 28 atoms, lattice volume = 888.289 Å³
Starting moments: Σ|m| = 22.8 μB on 8 of 28 sites
Starting moments: Σ|m| = 22.8 μB on 8 of 28 sites; this step starts from the density that it was given
SCF iter   1: dr2=4.88e3  M=22.115 μB ∫|m|=23.659 μB
SCF iter   2: dr2=2.08e3  M=6.949 μB ∫|m|=8.135 μB
SCF iter  19: F=-136301.223110 eV  dr2=4.52e1  M=22.324 μB ∫|m|=26.901 μB
SCF iter   3: F=-136348.372921 eV  dr2=4.07e-6  M=22.000 μB ∫|m|=28.297 μB
SCF converged after 34 iterations
Magnetization: 22.0000 μB (135.0000 up, 113.0000 down)
Absolute magnetization: 29.1132 μB (∫|ρ↑−ρ↓|, with the PAW one-centre terms)
E sigma→0 (E₀):  -136348.372905 eV
SCF converged after 37 iterations (34 of them on 164 bands)
Absolute magnetization: 29.1133 μB (∫|ρ↑−ρ↓|, with the PAW one-centre terms)
E sigma→0 (E₀):  -136348.372921 eV

Our DFT code, spin-polarised r²SCAN+U with U in eV of Np 3.06, polymorph S9, seeded moments: last state (some lines and columns)
Crystal: 28 atoms, lattice volume = 888.289 Å³
Starting moments: Σ|m| = 31.4 μB on 8 of 28 sites
Starting moments: Σ|m| = 31.4 μB on 8 of 28 sites; this step starts from the density that it was given
SCF iter   1: dr2=4.27e3  M=30.965 μB ∫|m|=32.806 μB
SCF iter   2: dr2=8.09e2  M=23.775 μB ∫|m|=25.637 μB
SCF iter  11: F=-136350.640904 eV  dr2=1.11e0  M=32.000 μB ∫|m|=33.502 μB
SCF iter   2: F=-136351.492809 eV  dr2=1.37e-6  M=32.000 μB ∫|m|=33.420 μB
SCF converged after 19 iterations
Magnetization: 32.0000 μB (140.0000 up, 108.0000 down)
Absolute magnetization: 33.4127 μB (∫|ρ↑−ρ↓|, with the PAW one-centre terms)
E sigma→0 (E₀):  -136351.492806 eV
SCF converged after 21 iterations (19 of them on 168 bands)
Absolute magnetization: 33.4129 μB (∫|ρ↑−ρ↓|, with the PAW one-centre terms)
E sigma→0 (E₀):  -136351.492809 eV

Our DFT code, spin-polarised r²SCAN+U with U in eV of Np 0.74 (matched to HSE06), polymorph S20, seeded moments: free atoms (some lines and columns)
Crystal: 42 atoms, lattice volume = 1207.847 Å³
Starting moments: Σ|m| = 36 μB on 12 of 42 sites
Starting moments: Σ|m| = 36 μB on 12 of 42 sites; this step starts from the density that it was given
SCF iter   1: F=-173500.673606 eV  dr2=3.21e4  M=25.167 μB ∫|m|=27.386 μB
SCF iter   2: F=-199075.388018 eV  dr2=6.06e3  M=1.189 μB ∫|m|=4.774 μB
SCF iter  20: F=-200815.147128 eV  dr2=3.84e3  M=11.978 μB ∫|m|=29.359 μB
SCF iter   5: F=-204528.281809 eV  dr2=4.74e-7  M=13.840 μB ∫|m|=45.299 μB
SCF converged after 33 iterations
Magnetization: 13.8419 μB (192.9209 up, 179.0791 down)
Absolute magnetization: 46.2393 μB (∫|ρ↑−ρ↓|, with the PAW one-centre terms)
E sigma→0 (E₀):  -204528.277990 eV
SCF converged after 38 iterations (33 of them on 246 bands)
Magnetization: 13.8396 μB (192.9198 up, 179.0802 down)
E sigma→0 (E₀):  -204528.278141 eV

Our DFT code, spin-polarised r²SCAN+U with U in eV of Np 0.74 (matched to HSE06), polymorph S20, seeded moments: nominal charges (some lines and columns)
Crystal: 42 atoms, lattice volume = 1207.847 Å³
Starting moments: Σ|m| = 34.2 μB on 12 of 42 sites
Starting moments: Σ|m| = 34.2 μB on 12 of 42 sites; this step starts from the density that it was given
SCF iter   1: dr2=3.17e4  M=24.420 μB ∫|m|=26.473 μB
SCF iter   2: dr2=5.46e3  M=4.234 μB ∫|m|=7.136 μB
SCF iter  23: F=-202501.839877 eV  dr2=2.11e3  M=21.323 μB ∫|m|=42.292 μB
SCF iter   3: F=-204526.829352 eV  dr2=9.06e-6  M=25.878 μB ∫|m|=42.544 μB
SCF converged after 42 iterations
Magnetization: 25.8787 μB (198.9394 up, 173.0606 down)
Absolute magnetization: 44.1563 μB (∫|ρ↑−ρ↓|, with the PAW one-centre terms)
E sigma→0 (E₀):  -204526.826034 eV
SCF converged after 45 iterations (42 of them on 246 bands)
Magnetization: 25.8781 μB (198.9391 up, 173.0609 down)
E sigma→0 (E₀):  -204526.826014 eV

Our DFT code, spin-polarised r²SCAN+U with U in eV of Np 0.74 (matched to HSE06), polymorph S20, seeded moments: last state (some lines and columns)
Crystal: 42 atoms, lattice volume = 1207.847 Å³
Starting moments: Σ|m| = 45.16 μB on 12 of 42 sites
Starting moments: Σ|m| = 45.16 μB on 12 of 42 sites; this step starts from the density that it was given
SCF iter   1: dr2=3.13e4  M=33.150 μB ∫|m|=35.092 μB
SCF iter   2: dr2=4.41e3  M=43.493 μB ∫|m|=47.622 μB
SCF iter  39: F=-204530.385446 eV  dr2=3.78e-5  M=47.936 μB ∫|m|=49.743 μB
SCF iter   2: F=-204530.404474 eV  dr2=2.97e-6  M=47.926 μB ∫|m|=49.738 μB
SCF converged after 74 iterations
Magnetization: 47.9261 μB (209.9630 up, 162.0370 down)
Absolute magnetization: 49.7309 μB (∫|ρ↑−ρ↓|, with the PAW one-centre terms)
E sigma→0 (E₀):  -204530.402235 eV
SCF converged after 76 iterations (74 of them on 251 bands)
Magnetization: 47.9260 μB (209.9630 up, 162.0370 down)
Absolute magnetization: 49.7310 μB (∫|ρ↑−ρ↓|, with the PAW one-centre terms)
E sigma→0 (E₀):  -204530.402241 eV

Our DFT code, spin-polarised r²SCAN+U with U in eV of Np 3.71, polymorph S6, seeded moments: free atoms (some lines and columns)
Crystal: 28 atoms, lattice volume = 820.413 Å³
Starting moments: Σ|m| = 24 μB on 8 of 28 sites
Starting moments: Σ|m| = 24 μB on 8 of 28 sites; this step starts from the density that it was given
SCF iter   1: F=-132230.035564 eV  dr2=4.50e3  M=32.598 μB ∫|m|=34.115 μB
SCF iter   2: F=-135537.875874 eV  dr2=9.92e2  M=24.000 μB ∫|m|=26.051 μB
SCF iter  27: F=-136345.825911 eV  dr2=2.27e-4  M=16.000 μB ∫|m|=25.039 μB
SCF iter   3: F=-136345.967534 eV  dr2=2.46e-6  M=16.000 μB ∫|m|=24.964 μB
SCF converged after 49 iterations
Magnetization: 16.0000 μB (132.0000 up, 116.0000 down)
Absolute magnetization: 26.8421 μB (∫|ρ↑−ρ↓|, with the PAW one-centre terms)
E sigma→0 (E₀):  -136345.967304 eV
SCF converged after 52 iterations (49 of them on 164 bands)
E sigma→0 (E₀):  -136345.967309 eV

Our DFT code, spin-polarised r²SCAN+U with U in eV of Np 3.71, polymorph S6, seeded moments: nominal charges (some lines and columns)
Crystal: 28 atoms, lattice volume = 820.413 Å³
Starting moments: Σ|m| = 22.8 μB on 8 of 28 sites
Starting moments: Σ|m| = 22.8 μB on 8 of 28 sites; this step starts from the density that it was given
SCF iter   1: dr2=4.68e3  M=25.143 μB ∫|m|=26.551 μB
SCF iter   2: dr2=1.42e3  M=15.342 μB ∫|m|=16.532 μB
SCF iter  16: F=-136349.969026 eV  dr2=5.04e-2  M=32.000 μB ∫|m|=33.921 μB
SCF iter   3: F=-136350.866408 eV  dr2=2.27e-6  M=32.000 μB ∫|m|=33.786 μB
SCF converged after 28 iterations
Magnetization: 32.0000 μB (140.0000 up, 108.0000 down)
Absolute magnetization: 33.7790 μB (∫|ρ↑−ρ↓|, with the PAW one-centre terms)
E sigma→0 (E₀):  -136350.866036 eV
SCF converged after 31 iterations (28 of them on 164 bands)
Absolute magnetization: 33.7789 μB (∫|ρ↑−ρ↓|, with the PAW one-centre terms)
E sigma→0 (E₀):  -136350.866037 eV

Our DFT code, spin-polarised r²SCAN+U with U in eV of Np 3.71, polymorph S6, seeded moments: last state (some lines and columns)
Crystal: 28 atoms, lattice volume = 820.413 Å³
Starting moments: Σ|m| = 30.98 μB on 8 of 28 sites
Starting moments: Σ|m| = 30.98 μB on 8 of 28 sites; this step starts from the density that it was given
SCF iter   1: dr2=4.11e3  M=34.266 μB ∫|m|=35.539 μB
SCF iter   2: dr2=6.90e2  M=24.590 μB ∫|m|=26.371 μB
SCF iter  15: F=-136350.741807 eV  dr2=2.15e-1  M=32.000 μB ∫|m|=33.797 μB
SCF iter   2: F=-136350.862820 eV  dr2=1.96e-6  M=32.000 μB ∫|m|=33.794 μB
SCF converged after 26 iterations
Magnetization: 32.0000 μB (140.0000 up, 108.0000 down)
Absolute magnetization: 33.7861 μB (∫|ρ↑−ρ↓|, with the PAW one-centre terms)
E sigma→0 (E₀):  -136350.862428 eV
SCF converged after 28 iterations (26 of them on 168 bands)
Absolute magnetization: 33.7863 μB (∫|ρ↑−ρ↓|, with the PAW one-centre terms)
E sigma→0 (E₀):  -136350.862448 eV

Our DFT code, spin-polarised r²SCAN+U with U in eV of Np 0.73 (matched to HSE06), polymorph S7, seeded moments: free atoms (some lines and columns)
Crystal: 42 atoms, lattice volume = 1126.372 Å³
Starting moments: Σ|m| = 36 μB on 12 of 42 sites
Starting moments: Σ|m| = 36 μB on 12 of 42 sites; this step starts from the density that it was given
SCF iter   1: F=-168029.117412 eV  dr2=3.76e4  M=23.383 μB ∫|m|=24.607 μB
SCF iter   2: F=-199106.313158 eV  dr2=6.05e3  M=2.821 μB ∫|m|=5.956 μB
SCF iter  24: F=-203798.153384 eV  dr2=7.60e2  M=-5.000 μB ∫|m|=33.302 μB
SCF iter   4: F=-204523.483559 eV  dr2=3.66e-6  M=1.333 μB ∫|m|=36.702 μB
SCF converged after 42 iterations
Magnetization: 1.3333 μB (186.6667 up, 185.3333 down)
Absolute magnetization: 39.4940 μB (∫|ρ↑−ρ↓|, with the PAW one-centre terms)
E sigma→0 (E₀):  -204523.480428 eV
SCF converged after 46 iterations (42 of them on 246 bands)
E sigma→0 (E₀):  -204523.480435 eV

Our DFT code, spin-polarised r²SCAN+U with U in eV of Np 0.73 (matched to HSE06), polymorph S7, seeded moments: nominal charges (some lines and columns)
Crystal: 42 atoms, lattice volume = 1126.372 Å³
Starting moments: Σ|m| = 34.2 μB on 12 of 42 sites
Starting moments: Σ|m| = 34.2 μB on 12 of 42 sites; this step starts from the density that it was given
SCF iter   1: dr2=3.75e4  M=22.580 μB ∫|m|=23.771 μB
SCF iter   2: dr2=5.95e3  M=3.291 μB ∫|m|=5.764 μB
SCF iter  22: F=-203743.342685 eV  dr2=8.21e2  M=16.646 μB ∫|m|=48.067 μB
SCF iter   4: F=-204530.182626 eV  dr2=3.13e-6  M=23.637 μB ∫|m|=49.444 μB
SCF converged after 38 iterations
Magnetization: 23.6359 μB (197.8180 up, 174.1820 down)
Absolute magnetization: 49.4350 μB (∫|ρ↑−ρ↓|, with the PAW one-centre terms)
E sigma→0 (E₀):  -204530.178005 eV
SCF converged after 42 iterations (38 of them on 246 bands)
Magnetization: 23.6368 μB (197.8184 up, 174.1816 down)
Absolute magnetization: 49.4351 μB (∫|ρ↑−ρ↓|, with the PAW one-centre terms)

Our DFT code, spin-polarised r²SCAN+U with U in eV of Np 0.73 (matched to HSE06), polymorph S7, seeded moments: last state (some lines and columns)
Crystal: 42 atoms, lattice volume = 1126.372 Å³
Starting moments: Σ|m| = 47.06 μB on 12 of 42 sites
Starting moments: Σ|m| = 47.06 μB on 12 of 42 sites; this step starts from the density that it was given
SCF iter   1: dr2=3.69e4  M=28.540 μB ∫|m|=30.111 μB
SCF iter   2: dr2=5.73e3  M=4.678 μB ∫|m|=8.471 μB
SCF iter  24: F=-204530.046949 eV  dr2=1.41e-1  M=47.489 μB ∫|m|=49.494 μB
SCF iter   2: F=-204530.164639 eV  dr2=1.28e-5  M=47.655 μB ∫|m|=49.603 μB
SCF converged after 44 iterations
Magnetization: 47.6554 μB (209.8277 up, 162.1723 down)
Absolute magnetization: 49.5952 μB (∫|ρ↑−ρ↓|, with the PAW one-centre terms)
E sigma→0 (E₀):  -204530.159957 eV
SCF converged after 46 iterations (44 of them on 252 bands)
Magnetization: 47.6547 μB (209.8273 up, 162.1727 down)
Absolute magnetization: 49.5949 μB (∫|ρ↑−ρ↓|, with the PAW one-centre terms)
E sigma→0 (E₀):  -204530.159980 eV

Our DFT code, spin-polarised r²SCAN+U with U in eV of Np 0.74 (matched to HSE06), polymorph S8, seeded moments: free atoms (some lines and columns)
Crystal: 42 atoms, lattice volume = 1145.286 Å³
Starting moments: Σ|m| = 36 μB on 12 of 42 sites
Starting moments: Σ|m| = 36 μB on 12 of 42 sites; this step starts from the density that it was given
SCF iter   1: F=-168040.636467 eV  dr2=3.76e4  M=24.421 μB ∫|m|=25.489 μB
SCF iter   2: F=-199139.843305 eV  dr2=6.02e3  M=2.835 μB ∫|m|=5.583 μB
SCF iter  21: F=-135961.025004 eV  dr2=7.10e4  M=-0.368 μB ∫|m|=5.349 μB
SCF iter   4: F=-204530.229766 eV  dr2=3.11e-6  M=24.000 μB ∫|m|=49.465 μB
SCF converged after 37 iterations
Magnetization: 24.0000 μB (198.0000 up, 174.0000 down)
Absolute magnetization: 49.4551 μB (∫|ρ↑−ρ↓|, with the PAW one-centre terms)
E sigma→0 (E₀):  -204530.225943 eV
SCF converged after 41 iterations (37 of them on 246 bands)
Absolute magnetization: 49.4552 μB (∫|ρ↑−ρ↓|, with the PAW one-centre terms)
E sigma→0 (E₀):  -204530.225941 eV

Our DFT code, spin-polarised r²SCAN+U with U in eV of Np 0.74 (matched to HSE06), polymorph S8, seeded moments: nominal charges (some lines and columns)
Crystal: 42 atoms, lattice volume = 1145.286 Å³
Starting moments: Σ|m| = 34.2 μB on 12 of 42 sites
Starting moments: Σ|m| = 34.2 μB on 12 of 42 sites; this step starts from the density that it was given
SCF iter   1: dr2=3.69e4  M=23.959 μB ∫|m|=25.180 μB
SCF iter   2: dr2=5.90e3  M=3.256 μB ∫|m|=5.617 μB
SCF iter  23: F=-203492.118982 eV  dr2=1.09e3  M=7.921 μB ∫|m|=33.779 μB
SCF iter   5: F=-204527.170645 eV  dr2=6.57e-7  M=24.000 μB ∫|m|=43.628 μB
SCF converged after 39 iterations
Magnetization: 24.0000 μB (198.0000 up, 174.0000 down)
Absolute magnetization: 44.7287 μB (∫|ρ↑−ρ↓|, with the PAW one-centre terms)
E sigma→0 (E₀):  -204527.164303 eV
SCF converged after 44 iterations (39 of them on 246 bands)
Absolute magnetization: 44.7286 μB (∫|ρ↑−ρ↓|, with the PAW one-centre terms)
E sigma→0 (E₀):  -204527.164319 eV

Our DFT code, spin-polarised r²SCAN+U with U in eV of Np 0.74 (matched to HSE06), polymorph S8, seeded moments: last state (some lines and columns)
Crystal: 42 atoms, lattice volume = 1145.286 Å³
Starting moments: Σ|m| = 47.07 μB on 12 of 42 sites
Starting moments: Σ|m| = 47.07 μB on 12 of 42 sites; this step starts from the density that it was given
SCF iter   1: dr2=3.58e4  M=30.851 μB ∫|m|=32.074 μB
SCF iter   2: dr2=4.74e3  M=10.994 μB ∫|m|=14.205 μB
SCF iter  21: F=-204529.746315 eV  dr2=5.83e-1  M=47.940 μB ∫|m|=49.762 μB
SCF iter   2: F=-204530.178263 eV  dr2=7.05e-6  M=47.761 μB ∫|m|=49.665 μB
SCF converged after 38 iterations
Magnetization: 47.7617 μB (209.8808 up, 162.1192 down)
Absolute magnetization: 49.6581 μB (∫|ρ↑−ρ↓|, with the PAW one-centre terms)
E sigma→0 (E₀):  -204530.173875 eV
SCF converged after 40 iterations (38 of them on 252 bands)
Magnetization: 47.7614 μB (209.8807 up, 162.1193 down)
Absolute magnetization: 49.6580 μB (∫|ρ↑−ρ↓|, with the PAW one-centre terms)
E sigma→0 (E₀):  -204530.173911 eV
